# The study of a defect in HSE06 for F1-1: K7Na7Tl7Ag7Hg8O18

Its self-consistent runs, the preliminary ones and those for corrections included. Energies and band edges depend on the program, functional, cutoff and k-points. A gap that is reported also takes in k-points off these meshes. Identical rows are listed once. VASP's pressures are less well converged than its energies
| Program | Functional | Cutoff (eV) | Cell | Å³/atom | k-points | Energy (eV) | Band edges on its mesh (eV) | Pressure (GPa) | Largest force (eV/Å) |
| --- | --- | --- | --- | --- | --- | --- | --- | --- | --- |
| Our DFT code | r2scan+rvv10 | 500 | K7Na7Tl7Ag7Hg8O18 | 18.975 | 7 | −275434.98638 | 8.4085 9.3664 | −0.042 | 0.0379 |
| Our DFT code | r2scan+rvv10 | 500 | K7Na7Tl7Ag7Hg8O18 | 18.965 | 13 | −275434.98831 | 8.4257 9.3311 | 0.002 | 0.0094 |
| Our DFT code | r2scan+rvv10 | 500 | K7Na7Tl7Ag7Hg8O18 | 18.965 | 36 | −275434.98845 | 8.4303 9.3059 | 0.002 | 0.0095 |
| Our DFT code | r2scan+rvv10 | 500 | K7Na7Tl7Ag7Hg8O18 | 18.965 | 23 | −275434.98848 | 8.4295 9.3370 | 0.002 | 0.0095 |
| Our DFT code | r2scan (the frozen core as stored) | 500 | K7Na7Tl7Ag7Hg8O18 | 18.965 | 7 | −275508.85408 | 8.4551 9.4146 | 1.148 | 0.0273 |
| Our DFT code | r2scan (the frozen core as stored) | 500 | K7Na7Tl7Ag7Hg8O18 | 18.965 | 23 | −275508.85400 | 8.4661 9.3890 | 1.149 | 0.0274 |
| Our DFT code | r2scan (the frozen core as stored) | 500 | K7Na7Tl7Ag7Hg8O18 | 18.965 | 23 | −275508.85400 | 8.4661 9.3890 |  |  |
| Our DFT code | hse06 (the frozen core as stored) | 500 | K7Na7Tl7Ag7Hg8O18 | 18.965 | 6 | −275200.06144 | 8.2410 9.4444 |  |  |
| Our DFT code | hse06 (U for its start only, the frozen core as stored) | 500 | K7Na7Tl7Ag7Hg8O18 | 18.965 | 6 | −275200.06144 | 8.2410 9.4444 |  |  |
| Our DFT code | r2scan (the frozen core as stored) | 500 | K7Na7Tl7Ag7Hg8O18 | 18.965 | 14 | −275508.85387 | 8.4642 9.3585 | 1.149 | 0.0274 |
| VASP | r2scan | 420 | K7Na7Tl7Ag7Hg8O18 | 18.965 | 14 | −1134.14971 |  | 0.868 | 0.3585 |
| VASP | r2scan+rvv10 | 420 | K7Na7Tl7Ag7Hg8O18 | 18.965 | 14 | −1119.66069 |  | −0.135 | 0.3912 |
| Our DFT code | r2scan | 500 | K7Na7Tl7Ag7Hg8O18 | 18.965 | 7 | −275508.90404 | 8.4557 9.4147 | 1.151 | 0.0273 |
| Our DFT code | r2scan | 500 | K7Na7Tl7Ag7Hg8O18 | 18.965 | 23 | −275508.90396 | 8.4667 9.3892 | 1.152 | 0.0273 |
| Our DFT code | r2scan | 500 | K7Na7Tl7Ag7Hg8O18 | 18.965 | 14 | −275508.90383 | 8.4647 9.3586 |  |  |

Its other runs
| Program | Run | Functional | Cutoff or basis | Atoms | k-mesh | Charge | Energy (eV) | Levels round the gap (eV) |
| --- | --- | --- | --- | --- | --- | --- | --- | --- |
| VASP | supercell | pbesol | 300 eV | 108 | one point |  | −391.30640 | 1.857 1.944 2.720 2.928 |
| VASP | supercell | pbesol | 300 eV | 108 | one point | +1 | −390.70273 | 1.830 1.917 2.672 2.767 |
| VASP | supercell | pbesol | 300 eV | 108 | one point | +1 | −390.56627 | 1.780 1.880 2.433 2.834 |
| VASP | supercell | pbesol | 300 eV | 108 | one point | +1 | −390.45743 | 1.806 1.895 2.452 2.827 |
| VASP | supercell | pbesol | 300 eV | 108 | one point | -1 | −386.09616 | 1.876 2.034 2.712 2.855 |
| VASP | supercell | pbesol | 300 eV | 108 | one point | -1 | −386.09679 | 1.878 2.036 2.715 2.865 |
| VASP | supercell | pbesol | 300 eV | 108 | one point | -1 | −386.10582 | 1.871 2.042 2.716 2.853 |
| VASP | supercell | pbesol | 300 eV | 108 | one point | -1 | −386.06756 | 1.892 2.004 2.695 2.840 |
| VASP | supercell | pbesol | 300 eV | 108 | one point | +1 | −390.69871 | 1.833 1.921 2.674 2.755 |
| VASP | supercell | pbesol | 300 eV | 108 | one point |  | −388.23920 | 1.887 2.163 2.706 2.860; 1.812 1.898 2.318 2.730 |
| VASP | supercell | pbesol | 300 eV | 108 | one point |  | −388.25569 | 1.882 2.135 2.697 2.859; 1.792 1.892 2.290 2.720 |
| VASP | supercell | pbesol | 300 eV | 108 | one point |  | −388.24248 | 1.889 2.151 2.709 2.869; 1.813 1.900 2.309 2.732 |
| VASP | supercell | r2scan+rvv10 | 420 eV | 108 | one point |  | −2239.48173 | 2.020 2.108 3.072 3.272 |
| VASP | supercell | r2scan+rvv10 | 420 eV | 108 | one point | +1 | −2269.81538 | 1.996 2.087 3.022 3.141 |
| VASP | supercell | r2scan+rvv10 | 420 eV | 108 | one point | -1 | −2264.70880 | 2.043 2.254 3.078 3.206 |
| VASP | supercell | r2scan+rvv10 | 420 eV | 108 | one point |  | −2267.12216 | 2.051 2.293 3.060 3.209; 1.963 2.063 2.614 3.089 |
| VASP | supercell | pbesol | 300 eV | 108 | one point |  | −391.30176 | 1.851 1.938 2.713 2.924 |
| VASP | supercell | hse06 | 420 eV | 108 | one point | +1 | −437.78585 | 1.795 1.894 3.168 3.324 |
| VASP | supercell | hse06 | 420 eV | 108 | one point |  | −438.15434 | 1.814 1.910 3.218 3.409 |
| VASP | supercell | hse06 | 420 eV | 108 | one point | -1 | −432.46771 | 1.840 2.074 3.209 3.345 |
